# Carrier masses: Ba2AuF7, polymorph S6

The nominal charges in Ba2AuF7 are Ba +2, Au +3 and F -1.

Band edges (VASP, r²SCAN without spin–orbit coupling; interpolated by BoltzTraP2)
| State | Share that it stands for at 300 K | k-points | Valence top (eV) | Conduction bottom (eV) | Gap (eV) | Fit's miss at held-out points (meV) |
| --- | --- | --- | --- | --- | --- | --- |
| S6 | 1.00 | 107 | 0.747 | 3.195 | 2.448 | 1.7 |

Effective masses at 300 K and a net doping of 10¹⁷ per cm³, in mₑ (BoltzTraP2; the conductivity mass is the harmonic mean of three perpendicular axes; k and [u v w], a lattice direction within 8°, refer to the cell that was run, which may be oblique and unlike the conventional one, and directions in round brackets are Cartesian in its frame; ± is the largest change with a tenth of the k-points left out)
| State | Carriers | Edge's character in the run that relaxed the cell | Edge at k | Valleys there, with spin | Band's width (eV) | Conductivity mass | Lightest | Heaviest | Density-of-states mass |
| --- | --- | --- | --- | --- | --- | --- | --- | --- | --- |
| S6 | holes | F p 95% | (0, 0, 0.5) | 4 | 0.17 | 6.07 ± 0.08 | 4.0 along [0 1 0] | over 30 along [0 0 1] | 8.7 |
| S6 | electrons | Au d 56%, F p 41% | (0.3, 0, 0), in a valley that is flat to 12 meV as far as (0.5, 0, 0) | 4 | 0.06 | over 30 | 23 along [0 0 1] | over 30 along [1 0 0] | flat |

The undoped crystal, with the gap for atoms at rest widened by 3.96 eV, as the dielectric-dependent hybrid of r²SCAN widens it
| State | T (K) | Gap (eV) | N_c (per cm³) | N_v (per cm³) | Carriers of each kind (per cm³) |
| --- | --- | --- | --- | --- | --- |
| S6 | 300 | 6.40 | 4.2×10²¹ | 6.4×10²⁰ | 2.7×10⁻³³ |
| S6 | 600 | 6.40 | 7.0×10²¹ | 2.2×10²¹ | 5.0×10⁻⁶ |
| S6 | 900 | 6.40 | 8.4×10²¹ | 4.5×10²¹ | 7300 |

No mobility from the Boltzmann equation
For holes: The holes' conductivity mass is over 3 electron masses, so they would go only about an atomic spacing between collisions, and band transport doesn't describe them.
For electrons: The electrons' conductivity mass is over 3 electron masses, so they would go only about an atomic spacing between collisions, and band transport doesn't describe them.

Wall time and hardware
VASP, r²SCAN, the density and the bands at 107 k-points, with their fit; 20 atoms; 328 s on 60 CPUs (Intel Xeon)
BoltzTraP2, four fits of the bands with their transport sums; 20 atoms; 21 s on 4 CPUs (AMD EPYC)
BoltzTraP2, one fit with the sums for the Hall factor; 20 atoms; 14 s on 16 CPUs (AMD EPYC)
